# The removal of one atom for F1-1: Na2Li3In2Cu3Ag2Sn4S2O12

Its self-consistent runs, the preliminary ones and those for corrections included. Energies and band edges depend on the cutoff and k-points, and different programs and functionals share no zero
| Program | Functional | Cutoff (eV) | Cell | Å³/atom | k-points | Energy (eV) | Pressure (GPa) | Largest force (eV/Å) |
| --- | --- | --- | --- | --- | --- | --- | --- | --- |
| VASP | r2scan+rvv10 | 600 | Na2Li2Ag2Cu3In2Sn4O12S2 | 14.811 | 7 | −349.85281 | 0.175 | 0.3600 |
| VASP | r2scan+rvv10 (spin) | 600 | Na2Li2Ag2Cu3In2Sn4O12S2 | 14.811 | 7 | −349.88378 | 0.194 | 0.3589 |
| VASP | r2scan+rvv10 (spin) | 600 | Na2Li2Ag2Cu3In2Sn4O12S2 | 14.811 | 7 | −349.88378 | 0.193 | 0.3590 |
| VASP | r2scan+rvv10 (spin) | 600 | Na2Li2Ag2Cu3In2Sn4O12S2 | 14.717 | 7 | −349.99294 | −0.031 | 0.0250 |
| VASP | r2scan+rvv10 | 600 | Na2Li2Ag2Cu3In2Sn4O12S2 | 14.478 | 7 | −350.01185 | 0.120 | 0.2657 |
| VASP | r2scan+rvv10 (spin) | 600 | Na2Li2Ag2Cu3In2Sn4O12S2 | 14.478 | 7 | −350.01213 | 0.086 | 0.2616 |
| VASP | r2scan+rvv10 (spin) | 600 | Na2Li2Ag2Cu3In2Sn4O12S2 | 14.478 | 7 | −350.01212 | 0.076 | 0.2618 |
| VASP | r2scan+rvv10 | 600 | Na2Li2Ag2Cu3In2Sn4O12S2 | 14.511 | 7 | −350.33690 | −0.065 | 0.0348 |
| VASP | r2scan+rvv10 | 600 | Na2Li2Ag2Cu3In2Sn4O12S2 | 14.527 | 7 | −350.34159 | −0.009 | 0.0210 |
| VASP | r2scan+rvv10 | 600 | Na2Li2Ag2Cu3In2Sn4O12S2 | 14.569 | 7 | −350.34104 | −0.111 | 0.0163 |
| VASP | r2scan+rvv10 (spin) | 600 | Na2Li2Ag2Cu3In2Sn4O12S2 | 14.475 | 7 | −350.34104 | 0.065 | 0.0166 |
| VASP | r2scan+rvv10 (spin) | 600 | Na2Li2Ag2Cu3In2Sn4O12S2 | 14.482 | 7 | −350.34151 | 0.070 | 0.0174 |
| VASP | r2scan+rvv10 (spin) | 600 | Na2Li2Ag2Cu3In2Sn4O12S2 | 14.527 | 7 | −350.34182 | 0.006 | 0.0340 |
| VASP | r2scan+rvv10 (spin) | 600 | Na2Li2Ag2Cu3In2Sn4O12S2 | 14.531 | 7 | −350.34197 | −0.004 | 0.0383 |
| VASP | r2scan+rvv10 | 600 | Na2Li2Ag2Cu3In2Sn4O12S2 | 14.494 | 7 | −350.34099 | 0.035 | 0.0146 |
| VASP | r2scan+rvv10 | 600 | Na2Li2Ag2Cu3In2Sn4O12S2 | 14.494 | 19 | −350.34618 | 0.044 | 0.0186 |
| VASP | r2scan+rvv10 | 600 | Na2Li3Ag2Cu3In2Sn4O12S2 | 14.099 | 7 | −357.03046 | −0.081 | 0.0189 |
| VASP | r2scan+rvv10 | 600 | Na2Li3Ag2Cu3In2Sn4O12S2 | 14.099 | 19 | −357.03020 | 0.096 | 0.0192 |
| VASP | r2scan+rvv10 | 600 | Na2Li3Ag2Cu3In2Sn4O12S2 | 14.075 | 7 | −357.03042 | 0.067 | 0.0334 |
| VASP | r2scan+rvv10 | 600 | Na2Li3Ag2Cu3In2Sn4O12S2 | 14.075 | 19 | −357.02991 | 0.123 | 0.0168 |
